# Excerpts of the DFT runs: Si3Sn2Se9O

Calculated with VASP (r²SCAN+rVV10).

The nominal charges in Si3Sn2Se9O are Si +4, Sn +4, Se -2 and O -2.

VASP, the last line of OSZICAR for every state that had DFT:
polymorph F2, state F2-1, 60 atoms: 1 F= -.87232034E+03 E0= -.87232034E+03  d E =-.745984E-16
    E0 / atoms = -872.32034 / 60 = -14.53867 eV
polymorph F2, state F2-32, 60 atoms: 1 F= -.87208372E+03 E0= -.87208372E+03  d E =-.125153E-15
    E0 / atoms = -872.08372 / 60 = -14.53473 eV
polymorph F1, state F1-1, 45 atoms: 1 F= -.65398375E+03 E0= -.65398375E+03  d E =-.847650E-15
    E0 / atoms = -653.98375 / 45 = -14.53297 eV
polymorph F2, state F2-76, 60 atoms: 1 F= -.87193708E+03 E0= -.87193708E+03  d E =-.367710E-12
    E0 / atoms = -871.93708 / 60 = -14.53228 eV
polymorph F1-12, state F1-12, 45 atoms: 1 F= -.65393791E+03 E0= -.65393791E+03  d E =-.953262E-15
    E0 / atoms = -653.93791 / 45 = -14.53195 eV
polymorph F1-6, state F1-6, 45 atoms: 1 F= -.65392181E+03 E0= -.65392181E+03  d E =-.111668E-15
    E0 / atoms = -653.92181 / 45 = -14.53160 eV
polymorph F1-17, state F1-17, 45 atoms: 1 F= -.65388868E+03 E0= -.65388868E+03  d E =-.125831E-16
    E0 / atoms = -653.88868 / 45 = -14.53086 eV
polymorph F1, state F1-80, 45 atoms: 1 F= -.65388354E+03 E0= -.65388354E+03  d E =-.236785E-26
    E0 / atoms = -653.88354 / 45 = -14.53075 eV
polymorph F3, state F3-1, 30 atoms: 1 F= -.43585423E+03 E0= -.43585423E+03  d E =-.303682E-25
    E0 / atoms = -435.85423 / 30 = -14.52847 eV
polymorph F1, state F1-707, 45 atoms: 1 F= -.65369111E+03 E0= -.65369111E+03  d E =-.580222E-15
    E0 / atoms = -653.69111 / 45 = -14.52647 eV
polymorph F3, state F3-8, 60 atoms: 1 F= -.87156095E+03 E0= -.87156095E+03  d E =-.481118E-22
    E0 / atoms = -871.56095 / 60 = -14.52602 eV
polymorph F3, state F3-48, 60 atoms: 1 F= -.87141426E+03 E0= -.87141426E+03  d E =-.193506E-11
    E0 / atoms = -871.41426 / 60 = -14.52357 eV
polymorph F2, state F2-175, 60 atoms: 1 F= -.87141090E+03 E0= -.87141090E+03  d E =-.944587E-14
    E0 / atoms = -871.41090 / 60 = -14.52351 eV
polymorph S402, state S402, 30 atoms: 1 F= -.43564176E+03 E0= -.43564176E+03  d E =-.956443E-15
    E0 / atoms = -435.64176 / 30 = -14.52139 eV
polymorph S405, state S405, 30 atoms: 1 F= -.43563633E+03 E0= -.43563633E+03  d E =-.312704E-24
    E0 / atoms = -435.63633 / 30 = -14.52121 eV
polymorph F1, state F1-1646, 45 atoms: 1 F= -.65343711E+03 E0= -.65343711E+03  d E =-.352439E-21
    E0 / atoms = -653.43711 / 45 = -14.52082 eV
polymorph F3, state F3-196, 60 atoms: 1 F= -.87119066E+03 E0= -.87119066E+03  d E =-.505917E-21
    E0 / atoms = -871.19066 / 60 = -14.51984 eV
polymorph S527, state S527, 30 atoms: 1 F= -.43554189E+03 E0= -.43554189E+03  d E =-.167852E-20
    E0 / atoms = -435.54189 / 30 = -14.51806 eV
polymorph S929, state S929, 30 atoms: 1 F= -.43543929E+03 E0= -.43543929E+03  d E =-.693735E-14
    E0 / atoms = -435.43929 / 30 = -14.51464 eV
polymorph F1, state F1-SQS, 45 atoms: 1 F= -.65065753E+03 E0= -.65065753E+03  d E =-.104231E-11
    E0 / atoms = -650.65753 / 45 = -14.45906 eV
The same for the competing phases that are in no reaction up to 1200 K:
SeSn (a lone molecule), 2 atoms: 1 F= -.37088880E+02 E0= -.37088880E+02  d E =-.462220E-23
    E0 / atoms = -37.08888 / 2 = -18.54444 eV
Se2Si (a lone molecule), 3 atoms: 1 F= -.35734031E+02 E0= -.35734031E+02  d E =-.129153E-19
    E0 / atoms = -35.73403 / 3 = -11.91134 eV

VASP's OSZICAR for state F2-1:
       N       E                     dE             d eps       ncg     rms          rms(c)
DAV:   1    -0.872433472164E+03   -0.87243E+03   -0.95708E+00  8208   0.128E+01    0.605E+00
DAV:   2    -0.872310582430E+03    0.12289E+00   -0.85239E-01  8368   0.624E+00    0.428E+00
DAV:   3    -0.872348022098E+03   -0.37440E-01   -0.64946E-01  8512   0.326E+00    0.882E-01
DAV:   4    -0.872321996274E+03    0.26026E-01   -0.10778E-01  8256   0.217E+00    0.622E-01
DAV:   5    -0.872321159835E+03    0.83644E-03   -0.27382E-02  8400   0.649E-01    0.264E-01
DAV:   6    -0.872320760369E+03    0.39947E-03   -0.24648E-03  8248   0.353E-01    0.137E-01
DAV:   7    -0.872320280799E+03    0.47957E-03   -0.12572E-03  7880   0.112E-01    0.634E-02
DAV:   8    -0.872320402140E+03   -0.12134E-03   -0.12042E-04  4776   0.900E-02    0.176E-02
DAV:   9    -0.872320325773E+03    0.76367E-04   -0.10672E-04  5112   0.560E-02    0.155E-02
DAV:  10    -0.872320339899E+03   -0.14126E-04   -0.11397E-05  3776   0.518E-02
   1 F= -.87232034E+03 E0= -.87232034E+03  d E =-.745984E-16

VASP's OUTCAR for state F2-1, positions and forces, with the atoms in the order O O O O Si Si Si Si Si Si Si Si Si Si Si Si Se Se Se Se Se Se Se Se Se Se Se Se Se Se Se Se Se Se Se Se Se Se Se Se Se Se Se Se Se Se Se Se Se Se Se Se Sn Sn Sn Sn Sn Sn Sn Sn:
 POSITION                                       TOTAL-FORCE (eV/Angst)
 -----------------------------------------------------------------------------------
     -8.09285     -0.16947    -10.01377         0.004537      0.003246      0.013375
     -8.46274     -1.99953     -8.14825         0.008532     -0.001981     -0.013630
     -1.07008     -4.85723     -8.52177        -0.004537      0.003246     -0.013375
     -0.70019     -6.68729    -10.38730        -0.008532     -0.001981      0.013630
     -2.64348      1.18756    -17.69624        -0.000991     -0.000424      0.002754
     -4.55499     -3.44421    -13.79995         0.003407     -0.000827     -0.003778
     -6.80283      0.82033     -9.79198        -0.012160     -0.010251     -0.007154
      0.00000     -1.09171      0.00000        -0.000000      0.000205      0.000000
     -8.61948     -3.07290     -6.91971        -0.015308      0.003966      0.000182
     -0.79474     -3.32896     -2.79973        -0.004130      0.004312      0.000993
     -2.36010     -3.86743     -8.74357         0.012160     -0.010251      0.007154
     -4.60793      1.24356     -4.73560        -0.003407     -0.000827      0.003778
     -6.51944     -3.50020     -0.83931         0.000991     -0.000424     -0.002754
      0.05028     -5.77446     -9.26859        -0.000000      0.001424      0.000000
     -8.36819      1.35880    -15.73582         0.004130      0.004312     -0.000993
     -0.54345     -7.76067    -11.61583         0.015308      0.003966     -0.000182
     -4.51450      0.12971     -0.10718         0.005219     -0.004016      0.005189
     -6.67128     -3.94027     -6.13305        -0.013969     -0.014357     -0.001325
     -3.57730     -7.16976    -15.89025         0.006797      0.003102      0.002937
     -9.02380      2.44332     -4.52546        -0.008460     -0.001544     -0.002213
     -6.28651      0.06296     -5.70452         0.004647     -0.009341      0.000487
     -8.21879     -4.47368    -10.78756        -0.002154     -0.005540     -0.007786
     -5.48547     -2.16473    -12.17744         0.002474     -0.000478      0.004107
     -1.75153     -7.03703     -0.84148        -0.005973      0.007428     -0.002069
     -0.91241     -0.00150    -16.79962         0.002096      0.002261     -0.001450
     -7.60604      2.30750     -8.28290         0.012914      0.006125      0.003758
     -3.58200     -2.32189    -15.52338        -0.004868      0.003039     -0.003548
     -0.74418     -4.55242    -16.70820        -0.004513     -0.006526     -0.003158
     -2.92320      0.00118     -3.84277         0.001652      0.000781      0.003125
     -0.19993     -6.87229     -5.00479        -0.003081      0.008366     -0.006324
     -5.89718      1.76241    -11.64964        -0.000256      0.006245     -0.004010
     -2.56029     -4.38974     -3.75886        -0.008489     -0.001485      0.009447
     -5.01042     -0.27117     -8.86581         0.004716      0.007207     -0.011567
     -1.71640     -2.19561     -1.03483         0.001467     -0.001548     -0.000766
     -4.15251     -4.95893     -9.66974        -0.004716      0.007207      0.011567
     -6.60263      0.29802    -14.77669         0.008489     -0.001485     -0.009447
     -3.26575     -2.92535     -6.88590         0.000256      0.006245      0.004010
     -8.96300     -2.18453    -13.53076         0.003081      0.008366      0.006324
     -6.23972     -4.68659    -14.69278        -0.001652      0.000781     -0.003125
     -8.41875      0.13534     -1.82735         0.004513     -0.006526      0.003158
     -5.58093      2.36588     -3.01217         0.004868      0.003039      0.003548
     -1.55689     -2.38027    -10.25264        -0.012914      0.006125     -0.003758
     -8.25052     -4.68926     -1.73593        -0.002096      0.002261      0.001450
     -7.41140     -2.34926    -17.69407         0.005973      0.007428      0.002069
     -3.67746     -6.85250     -6.35810        -0.002474     -0.000478     -0.004107
     -0.94414      0.21409     -7.74799         0.002154     -0.005540      0.007786
     -2.87642     -4.62480    -12.83103        -0.004647     -0.009341     -0.000487
     -0.13913     -2.24444    -14.01008         0.008460     -0.001544      0.002213
     -5.58563     -2.48199     -2.64530        -0.006797      0.003102     -0.002937
     -2.49164      0.74749    -12.40250         0.013969     -0.014357      0.001325
     -4.64843     -4.55805    -18.42837        -0.005219     -0.004016     -0.005189
     -7.44652      2.49215    -17.50072        -0.001467     -0.001548      0.000766
     -5.55640     -5.69039     -7.65083         0.000540      0.004139     -0.000484
     -7.44050      3.49517    -12.76532        -0.011804     -0.002223     -0.002109
     -1.71318     -5.85010    -14.74056        -0.004243      0.004152     -0.000979
     -3.67081     -5.72893     -1.88558        -0.003685     -0.004643     -0.002216
     -5.49212     -1.04117    -16.64997         0.003685     -0.004643      0.002216
     -7.44974     -1.16233     -3.79499         0.004243      0.004152      0.000979
     -1.72242     -1.19259     -5.77023         0.011804     -0.002223      0.002109
     -3.60653     -1.00263    -10.88472        -0.000540      0.004139      0.000484
 -----------------------------------------------------------------------------------
    total drift:                                0.000134      0.001419      0.000025
